# Phonons of S42 in DFT: TbPrHf2F14

Calculated with VASP (r²SCAN+rVV10) and phonopy.

## The displacements

| Run | Atom | Displacement (Å) | Energy above the undisplaced cell (meV) | Restoring force over displacement (eV/Å²) | Electronic steps |
| --- | --- | --- | --- | --- | --- |
| 1 | F 1 | 0.0000 −0.0200 0.0000 | 1.95 | 9.809 | 10 |
| 2 | F 1 | −0.0195 0.0046 −0.0001 | 1.50 | 7.372 | 10 |
| 3 | F 1 | −0.0033 0.0046 −0.0192 | 0.98 | 6.960 | 10 |
| 4 | F 3 | 0.0000 −0.0200 0.0000 | 1.59 | 7.255 | 10 |
| 5 | F 3 | −0.0195 0.0046 −0.0001 | 0.99 | 7.639 | 10 |
| 6 | F 3 | −0.0033 0.0046 −0.0192 | 1.10 | 4.921 | 10 |
| 7 | F 5 | 0.0000 −0.0200 0.0000 | 1.80 | 8.164 | 10 |
| 8 | F 5 | −0.0195 0.0046 −0.0001 | 2.49 | 13.220 | 10 |
| 9 | F 5 | −0.0033 0.0046 −0.0192 | 1.91 | 11.881 | 10 |
| 10 | F 7 | 0.0000 −0.0200 0.0000 | 1.99 | 8.830 | 10 |
| 11 | F 7 | −0.0195 0.0046 −0.0001 | 2.82 | 14.386 | 10 |
| 12 | F 7 | −0.0033 0.0046 −0.0192 | 2.37 | 12.888 | 10 |
| 13 | F 9 | 0.0000 −0.0200 0.0000 | 2.00 | 8.658 | 10 |
| 14 | F 9 | −0.0195 0.0046 −0.0001 | 1.72 | 8.736 | 10 |
| 15 | F 9 | −0.0033 0.0046 −0.0192 | 1.71 | 8.034 | 10 |
| 16 | F 11 | 0.0000 −0.0200 0.0000 | 1.77 | 7.466 | 10 |
| 17 | F 11 | −0.0195 0.0046 −0.0001 | 0.61 | 5.787 | 10 |
| 18 | F 11 | −0.0033 0.0046 −0.0192 | 0.87 | 6.225 | 10 |
| 19 | F 13 | 0.0000 −0.0200 0.0000 | 1.81 | 8.530 | 10 |
| 20 | F 13 | −0.0195 0.0046 −0.0001 | 1.10 | 5.999 | 10 |
| 21 | F 13 | −0.0033 0.0046 −0.0192 | 2.25 | 11.730 | 10 |
| 22 | F 15 | 0.0000 −0.0200 0.0000 | 2.07 | 10.499 | 10 |
| 23 | F 15 | −0.0195 0.0046 −0.0001 | 0.98 | 5.493 | 10 |
| 24 | F 15 | −0.0033 0.0046 −0.0192 | 1.84 | 8.593 | 10 |
| 25 | F 17 | 0.0000 −0.0200 0.0000 | 0.62 | 3.755 | 10 |
| 26 | F 17 | −0.0195 0.0046 −0.0001 | 2.63 | 10.447 | 10 |
| 27 | F 17 | −0.0033 0.0046 −0.0192 | 2.37 | 10.194 | 10 |
| 28 | F 19 | 0.0000 −0.0200 0.0000 | 0.77 | 3.833 | 10 |
| 29 | F 19 | −0.0195 0.0046 −0.0001 | 1.92 | 12.049 | 10 |
| 30 | F 19 | −0.0033 0.0046 −0.0192 | 1.94 | 11.400 | 10 |
| 31 | F 21 | 0.0000 −0.0200 0.0000 | 1.81 | 7.976 | 10 |
| 32 | F 21 | −0.0195 0.0046 −0.0001 | 0.99 | 7.641 | 10 |
| 33 | F 21 | −0.0033 0.0046 −0.0192 | 1.50 | 7.370 | 10 |
| 34 | F 23 | 0.0000 −0.0200 0.0000 | 1.74 | 7.980 | 10 |
| 35 | F 23 | −0.0195 0.0046 −0.0001 | 1.47 | 5.014 | 10 |
| 36 | F 23 | −0.0033 0.0046 −0.0192 | 1.98 | 10.382 | 10 |
| 37 | F 25 | 0.0000 −0.0200 0.0000 | 1.94 | 9.881 | 10 |
| 38 | F 25 | −0.0195 0.0046 −0.0001 | 0.97 | 4.888 | 10 |
| 39 | F 25 | −0.0033 0.0046 −0.0192 | 1.77 | 6.574 | 10 |
| 40 | F 27 | 0.0000 −0.0200 0.0000 | 1.58 | 7.251 | 10 |
| 41 | F 27 | −0.0195 0.0046 −0.0001 | 2.09 | 8.040 | 10 |
| 42 | F 27 | −0.0033 0.0046 −0.0192 | 1.30 | 7.232 | 10 |
| 43 | F 29 | 0.0000 −0.0200 0.0000 | 1.70 | 7.015 | 10 |
| 44 | F 29 | −0.0195 0.0046 −0.0001 | 2.62 | 9.507 | 10 |
| 45 | F 29 | −0.0033 0.0046 −0.0192 | 0.90 | 4.543 | 10 |
| 46 | F 31 | 0.0000 −0.0200 0.0000 | 2.40 | 11.373 | 10 |
| 47 | F 31 | −0.0195 0.0046 −0.0001 | 1.80 | 7.684 | 10 |
| 48 | F 31 | −0.0033 0.0046 −0.0192 | 1.43 | 6.353 | 10 |
| 49 | F 33 | 0.0000 −0.0200 0.0000 | 1.75 | 7.447 | 10 |
| 50 | F 33 | −0.0195 0.0046 −0.0001 | 1.99 | 7.905 | 10 |
| 51 | F 33 | −0.0033 0.0046 −0.0192 | 1.88 | 8.219 | 10 |
| 52 | F 35 | 0.0000 −0.0200 0.0000 | 0.79 | 7.137 | 10 |
| 53 | F 35 | −0.0195 0.0046 −0.0001 | 1.57 | 8.561 | 10 |
| 54 | F 35 | −0.0033 0.0046 −0.0192 | 1.97 | 9.628 | 10 |
| 55 | F 37 | 0.0000 −0.0200 0.0000 | 0.72 | 7.258 | 10 |
| 56 | F 37 | −0.0195 0.0046 −0.0001 | 1.72 | 6.367 | 10 |
| 57 | F 37 | −0.0033 0.0046 −0.0192 | 1.62 | 6.813 | 10 |
| 58 | F 39 | 0.0000 −0.0200 0.0000 | 1.80 | 8.261 | 10 |
| 59 | F 39 | −0.0195 0.0046 −0.0001 | 1.82 | 8.804 | 10 |
| 60 | F 39 | −0.0033 0.0046 −0.0192 | 1.85 | 7.314 | 10 |
| 61 | F 41 | 0.0000 −0.0200 0.0000 | 1.59 | 10.007 | 10 |
| 62 | F 41 | −0.0195 0.0046 −0.0001 | 0.94 | 5.098 | 10 |
| 63 | F 41 | −0.0033 0.0046 −0.0192 | 2.10 | 8.251 | 10 |
| 64 | F 43 | 0.0000 −0.0200 0.0000 | 1.63 | 10.068 | 10 |
| 65 | F 43 | −0.0195 0.0046 −0.0001 | 2.45 | 11.046 | 10 |
| 66 | F 43 | −0.0033 0.0046 −0.0192 | 0.78 | 5.236 | 10 |
| 67 | F 45 | 0.0000 −0.0200 0.0000 | 0.47 | 3.885 | 10 |
| 68 | F 45 | −0.0195 0.0046 −0.0001 | 2.49 | 12.126 | 10 |
| 69 | F 45 | −0.0033 0.0046 −0.0192 | 2.42 | 11.991 | 10 |
| 70 | F 47 | 0.0000 −0.0200 0.0000 | 0.63 | 3.736 | 10 |
| 71 | F 47 | −0.0195 0.0046 −0.0001 | 1.99 | 10.389 | 10 |
| 72 | F 47 | −0.0033 0.0046 −0.0192 | 2.14 | 10.419 | 10 |
| 73 | F 49 | 0.0000 −0.0200 0.0000 | 2.04 | 10.501 | 10 |
| 74 | F 49 | −0.0195 0.0046 −0.0001 | 2.20 | 10.264 | 10 |
| 75 | F 49 | −0.0033 0.0046 −0.0192 | 0.97 | 5.340 | 10 |
| 76 | F 51 | 0.0000 −0.0200 0.0000 | 1.78 | 8.477 | 10 |
| 77 | F 51 | −0.0195 0.0046 −0.0001 | 1.71 | 8.277 | 10 |
| 78 | F 51 | −0.0033 0.0046 −0.0192 | 1.49 | 7.422 | 10 |
| 79 | F 53 | 0.0000 −0.0200 0.0000 | 1.72 | 7.003 | 10 |
| 80 | F 53 | −0.0195 0.0046 −0.0001 | 0.96 | 9.051 | 10 |
| 81 | F 53 | −0.0033 0.0046 −0.0192 | 1.33 | 7.417 | 10 |
| 82 | F 55 | 0.0000 −0.0200 0.0000 | 2.42 | 11.417 | 10 |
| 83 | F 55 | −0.0195 0.0046 −0.0001 | 0.72 | 5.222 | 10 |
| 84 | F 55 | −0.0033 0.0046 −0.0192 | 1.22 | 7.228 | 10 |
| 85 | Pr 57 | 0.0000 −0.0200 0.0000 | 2.46 | 13.683 | 10 |
| 86 | Pr 57 | −0.0195 0.0046 −0.0001 | 3.00 | 15.069 | 10 |
| 87 | Pr 57 | −0.0033 0.0046 −0.0192 | 2.96 | 16.412 | 10 |
| 88 | Pr 59 | 0.0000 −0.0200 0.0000 | 2.49 | 13.669 | 10 |
| 89 | Pr 59 | −0.0195 0.0046 −0.0001 | 3.17 | 15.354 | 10 |
| 90 | Pr 59 | −0.0033 0.0046 −0.0192 | 3.86 | 17.026 | 10 |
| 91 | Tb 61 | 0.0000 −0.0200 0.0000 | 2.67 | 13.591 | 10 |
| 92 | Tb 61 | −0.0195 0.0046 −0.0001 | 2.51 | 15.069 | 10 |
| 93 | Tb 61 | −0.0033 0.0046 −0.0192 | 3.60 | 18.094 | 10 |
| 94 | Tb 63 | 0.0000 −0.0200 0.0000 | 2.70 | 13.620 | 10 |
| 95 | Tb 63 | −0.0195 0.0046 −0.0001 | 3.61 | 15.317 | 10 |
| 96 | Tb 63 | −0.0033 0.0046 −0.0192 | 3.53 | 17.566 | 10 |
| 97 | Hf 65 | 0.0000 −0.0200 0.0000 | 5.33 | 27.150 | 10 |
| 98 | Hf 65 | −0.0195 0.0046 −0.0001 | 6.76 | 33.130 | 10 |
| 99 | Hf 65 | −0.0033 0.0046 −0.0192 | 6.30 | 31.113 | 10 |
| 100 | Hf 67 | 0.0000 −0.0200 0.0000 | 5.39 | 27.156 | 10 |
| 101 | Hf 67 | −0.0195 0.0046 −0.0001 | 6.37 | 32.547 | 10 |
| 102 | Hf 67 | −0.0033 0.0046 −0.0192 | 5.77 | 29.070 | 10 |
| 103 | Hf 69 | 0.0000 −0.0200 0.0000 | 5.51 | 27.001 | 10 |
| 104 | Hf 69 | −0.0195 0.0046 −0.0001 | 7.55 | 33.694 | 10 |
| 105 | Hf 69 | −0.0033 0.0046 −0.0192 | 5.92 | 29.221 | 10 |
| 106 | Hf 71 | 0.0000 −0.0200 0.0000 | 5.54 | 26.993 | 10 |
| 107 | Hf 71 | −0.0195 0.0046 −0.0001 | 5.85 | 33.514 | 10 |
| 108 | Hf 71 | −0.0033 0.0046 −0.0192 | 5.90 | 30.130 | 10 |
| 109 | F 1 | 0.0000 0.0200 0.0000 | 2.15 | 10.687 | 10 |
| 110 | F 1 | 0.0195 −0.0046 0.0001 | 1.41 | 7.169 | 10 |
| 111 | F 1 | 0.0033 −0.0046 0.0192 | 1.81 | 6.921 | 10 |
| 112 | F 3 | 0.0000 0.0200 0.0000 | 1.33 | 7.368 | 10 |
| 113 | F 3 | 0.0195 −0.0046 0.0001 | 2.19 | 8.179 | 10 |
| 114 | F 3 | 0.0033 −0.0046 0.0192 | 0.90 | 5.002 | 10 |
| 115 | F 5 | 0.0000 0.0200 0.0000 | 1.43 | 8.090 | 10 |
| 116 | F 5 | 0.0195 −0.0046 0.0001 | 3.00 | 14.243 | 10 |
| 117 | F 5 | 0.0033 −0.0046 0.0192 | 2.80 | 11.717 | 10 |
| 118 | F 7 | 0.0000 0.0200 0.0000 | 1.53 | 8.776 | 10 |
| 119 | F 7 | 0.0195 −0.0046 0.0001 | 2.79 | 13.654 | 10 |
| 120 | F 7 | 0.0033 −0.0046 0.0192 | 2.80 | 12.873 | 10 |
| 121 | F 9 | 0.0000 0.0200 0.0000 | 1.50 | 8.897 | 10 |
| 122 | F 9 | 0.0195 −0.0046 0.0001 | 1.80 | 8.917 | 10 |
| 123 | F 9 | 0.0033 −0.0046 0.0192 | 1.51 | 8.033 | 10 |
| 124 | F 11 | 0.0000 0.0200 0.0000 | 1.17 | 7.364 | 10 |
| 125 | F 11 | 0.0195 −0.0046 0.0001 | 1.71 | 5.830 | 10 |
| 126 | F 11 | 0.0033 −0.0046 0.0192 | 1.57 | 6.004 | 10 |
| 127 | F 13 | 0.0000 0.0200 0.0000 | 1.59 | 8.523 | 10 |
| 128 | F 13 | 0.0195 −0.0046 0.0001 | 1.30 | 5.937 | 10 |
| 129 | F 13 | 0.0033 −0.0046 0.0192 | 2.28 | 10.917 | 10 |
| 130 | F 15 | 0.0000 0.0200 0.0000 | 2.06 | 10.226 | 10 |
| 131 | F 15 | 0.0195 −0.0046 0.0001 | 1.18 | 5.278 | 10 |
| 132 | F 15 | 0.0033 −0.0046 0.0192 | 1.62 | 8.577 | 10 |
| 133 | F 17 | 0.0000 0.0200 0.0000 | 0.78 | 3.866 | 10 |
| 134 | F 17 | 0.0195 −0.0046 0.0001 | 1.50 | 10.278 | 10 |
| 135 | F 17 | 0.0033 −0.0046 0.0192 | 1.69 | 10.056 | 10 |
| 136 | F 19 | 0.0000 0.0200 0.0000 | 0.74 | 4.094 | 10 |
| 137 | F 19 | 0.0195 −0.0046 0.0001 | 3.00 | 12.636 | 10 |
| 138 | F 19 | 0.0033 −0.0046 0.0192 | 2.73 | 11.980 | 10 |
| 139 | F 21 | 0.0000 0.0200 0.0000 | 1.34 | 7.803 | 10 |
| 140 | F 21 | 0.0195 −0.0046 0.0001 | 2.03 | 7.459 | 10 |
| 141 | F 21 | 0.0033 −0.0046 0.0192 | 1.38 | 7.034 | 10 |
| 142 | F 23 | 0.0000 0.0200 0.0000 | 1.39 | 7.774 | 10 |
| 143 | F 23 | 0.0195 −0.0046 0.0001 | 0.55 | 5.100 | 10 |
| 144 | F 23 | 0.0033 −0.0046 0.0192 | 2.35 | 11.236 | 10 |
| 145 | F 25 | 0.0000 0.0200 0.0000 | 2.16 | 10.619 | 10 |
| 146 | F 25 | 0.0195 −0.0046 0.0001 | 0.99 | 4.890 | 10 |
| 147 | F 25 | 0.0033 −0.0046 0.0192 | 0.90 | 6.760 | 10 |
| 148 | F 27 | 0.0000 0.0200 0.0000 | 1.33 | 7.369 | 10 |
| 149 | F 27 | 0.0195 −0.0046 0.0001 | 1.03 | 7.519 | 10 |
| 150 | F 27 | 0.0033 −0.0046 0.0192 | 1.59 | 7.150 | 10 |
| 151 | F 29 | 0.0000 0.0200 0.0000 | 1.04 | 6.827 | 10 |
| 152 | F 29 | 0.0195 −0.0046 0.0001 | 1.08 | 8.945 | 10 |
| 153 | F 29 | 0.0033 −0.0046 0.0192 | 0.93 | 4.657 | 10 |
| 154 | F 31 | 0.0000 0.0200 0.0000 | 1.97 | 10.569 | 10 |
| 155 | F 31 | 0.0195 −0.0046 0.0001 | 1.29 | 7.772 | 10 |
| 156 | F 31 | 0.0033 −0.0046 0.0192 | 1.16 | 6.589 | 10 |
| 157 | F 33 | 0.0000 0.0200 0.0000 | 1.22 | 7.478 | 10 |
| 158 | F 33 | 0.0195 −0.0046 0.0001 | 1.14 | 7.798 | 10 |
| 159 | F 33 | 0.0033 −0.0046 0.0192 | 1.50 | 8.747 | 10 |
| 160 | F 35 | 0.0000 0.0200 0.0000 | 2.10 | 7.325 | 10 |
| 161 | F 35 | 0.0195 −0.0046 0.0001 | 1.84 | 8.547 | 10 |
| 162 | F 35 | 0.0033 −0.0046 0.0192 | 1.79 | 9.148 | 10 |
| 163 | F 37 | 0.0000 0.0200 0.0000 | 2.17 | 7.231 | 10 |
| 164 | F 37 | 0.0195 −0.0046 0.0001 | 0.83 | 6.457 | 10 |
| 165 | F 37 | 0.0033 −0.0046 0.0192 | 1.13 | 6.942 | 10 |
| 166 | F 39 | 0.0000 0.0200 0.0000 | 1.47 | 8.115 | 10 |
| 167 | F 39 | 0.0195 −0.0046 0.0001 | 1.61 | 8.406 | 10 |
| 168 | F 39 | 0.0033 −0.0046 0.0192 | 1.10 | 7.466 | 10 |
| 169 | F 41 | 0.0000 0.0200 0.0000 | 2.45 | 10.312 | 10 |
| 170 | F 41 | 0.0195 −0.0046 0.0001 | 1.12 | 5.193 | 10 |
| 171 | F 41 | 0.0033 −0.0046 0.0192 | 1.23 | 8.427 | 10 |
| 172 | F 43 | 0.0000 0.0200 0.0000 | 2.43 | 10.308 | 10 |
| 173 | F 43 | 0.0195 −0.0046 0.0001 | 1.84 | 10.451 | 10 |
| 174 | F 43 | 0.0033 −0.0046 0.0192 | 1.30 | 5.173 | 10 |
| 175 | F 45 | 0.0000 0.0200 0.0000 | 0.79 | 3.676 | 10 |
| 176 | F 45 | 0.0195 −0.0046 0.0001 | 2.26 | 11.877 | 10 |
| 177 | F 45 | 0.0033 −0.0046 0.0192 | 2.19 | 11.470 | 10 |
| 178 | F 47 | 0.0000 0.0200 0.0000 | 0.79 | 3.685 | 10 |
| 179 | F 47 | 0.0195 −0.0046 0.0001 | 2.10 | 10.179 | 10 |
| 180 | F 47 | 0.0033 −0.0046 0.0192 | 2.03 | 10.497 | 10 |
| 181 | F 49 | 0.0000 0.0200 0.0000 | 2.10 | 10.215 | 10 |
| 182 | F 49 | 0.0195 −0.0046 0.0001 | 2.05 | 10.908 | 10 |
| 183 | F 49 | 0.0033 −0.0046 0.0192 | 1.16 | 5.236 | 10 |
| 184 | F 51 | 0.0000 0.0200 0.0000 | 1.64 | 8.627 | 10 |
| 185 | F 51 | 0.0195 −0.0046 0.0001 | 1.67 | 8.528 | 10 |
| 186 | F 51 | 0.0033 −0.0046 0.0192 | 1.51 | 7.727 | 10 |
| 187 | F 53 | 0.0000 0.0200 0.0000 | 1.03 | 6.856 | 10 |
| 188 | F 53 | 0.0195 −0.0046 0.0001 | 2.76 | 9.553 | 10 |
| 189 | F 53 | 0.0033 −0.0046 0.0192 | 1.61 | 7.335 | 10 |
| 190 | F 55 | 0.0000 0.0200 0.0000 | 1.98 | 10.594 | 10 |
| 191 | F 55 | 0.0195 −0.0046 0.0001 | 1.38 | 5.315 | 10 |
| 192 | F 55 | 0.0033 −0.0046 0.0192 | 1.59 | 6.841 | 10 |
| 193 | Pr 57 | 0.0000 0.0200 0.0000 | 2.94 | 13.339 | 10 |
| 194 | Pr 57 | 0.0195 −0.0046 0.0001 | 3.05 | 15.180 | 10 |
| 195 | Pr 57 | 0.0033 −0.0046 0.0192 | 3.59 | 16.367 | 10 |
| 196 | Pr 59 | 0.0000 0.0200 0.0000 | 2.90 | 13.329 | 10 |
| 197 | Pr 59 | 0.0195 −0.0046 0.0001 | 2.92 | 15.151 | 10 |
| 198 | Pr 59 | 0.0033 −0.0046 0.0192 | 2.95 | 17.015 | 10 |
| 199 | Tb 61 | 0.0000 0.0200 0.0000 | 2.85 | 14.000 | 10 |
| 200 | Tb 61 | 0.0195 −0.0046 0.0001 | 3.57 | 15.282 | 10 |
| 201 | Tb 61 | 0.0033 −0.0046 0.0192 | 3.64 | 18.082 | 10 |
| 202 | Tb 63 | 0.0000 0.0200 0.0000 | 2.83 | 14.002 | 10 |
| 203 | Tb 63 | 0.0195 −0.0046 0.0001 | 2.49 | 15.172 | 10 |
| 204 | Tb 63 | 0.0033 −0.0046 0.0192 | 3.51 | 17.620 | 10 |
| 205 | Hf 65 | 0.0000 0.0200 0.0000 | 5.42 | 26.616 | 10 |
| 206 | Hf 65 | 0.0195 −0.0046 0.0001 | 6.47 | 33.013 | 10 |
| 207 | Hf 65 | 0.0033 −0.0046 0.0192 | 6.08 | 30.803 | 10 |
| 208 | Hf 67 | 0.0000 0.0200 0.0000 | 5.36 | 26.636 | 10 |
| 209 | Hf 67 | 0.0195 −0.0046 0.0001 | 6.65 | 32.574 | 10 |
| 210 | Hf 67 | 0.0033 −0.0046 0.0192 | 5.90 | 29.281 | 10 |
| 211 | Hf 69 | 0.0000 0.0200 0.0000 | 5.40 | 27.516 | 10 |
| 212 | Hf 69 | 0.0195 −0.0046 0.0001 | 5.95 | 33.829 | 10 |
| 213 | Hf 69 | 0.0033 −0.0046 0.0192 | 5.72 | 28.991 | 10 |
| 214 | Hf 71 | 0.0000 0.0200 0.0000 | 5.36 | 27.493 | 10 |
| 215 | Hf 71 | 0.0195 −0.0046 0.0001 | 7.54 | 33.493 | 10 |
| 216 | Hf 71 | 0.0033 −0.0046 0.0192 | 6.24 | 30.523 | 10 |

## The run that the report quotes

```
DAV:   4    -0.108627012137E+04    0.54908E-01   -0.35073E-01  1056   0.251E+00    0.202E+00
DAV:   5    -0.108626900484E+04    0.11165E-02   -0.28218E-02  1064   0.642E-01    0.212E+00
DAV:   6    -0.108626897069E+04    0.34148E-04   -0.19780E-03  1192   0.195E-01    0.155E-01
DAV:   7    -0.108626893193E+04    0.38765E-04   -0.20573E-04  1304   0.608E-02    0.556E-02
DAV:   8    -0.108626892309E+04    0.88391E-05   -0.28585E-05   992   0.281E-02    0.700E-02
DAV:   9    -0.108626892758E+04   -0.44958E-05   -0.33929E-06   568   0.115E-02    0.182E-02
DAV:  10    -0.108626892856E+04   -0.97710E-06   -0.17343E-06   544   0.782E-03
   1 F= -.10862689E+04 E0= -.10862689E+04  d E =-.281709E-24
```

```
  FREE ENERGIE OF THE ION-ELECTRON SYSTEM (eV)
  ---------------------------------------------------
  free  energy   TOTEN  =     -1086.26892856 eV

  energy  without entropy=    -1086.26892856  energy(sigma->0) =    -1086.26892856
 POSITION                                       TOTAL-FORCE (eV/Angst)
 -----------------------------------------------------------------------------------
     -2.57837      0.29800     -5.20696         0.005014     -0.004369     -0.028613
     -2.57837     -4.40049     -5.20696         0.005668     -0.005445     -0.027474
     -9.78041      2.34515     -3.52577        -0.033157      0.005233      0.020001
     -9.78041     -2.35334     -3.52577        -0.030775      0.011433      0.016149
     -9.01734     -1.48211     -0.93803        -0.018553      0.016010     -0.025266
     -9.01734     -6.18060     -0.93803        -0.025152      0.009254     -0.018902
     -6.71184      1.10786     -4.02177        -0.006871      0.017216     -0.014895
     -6.71184     -3.59063     -4.02177        -0.002590      0.012615     -0.010570
     -4.97147      1.10787     -5.87405         0.010944      0.015084      0.011771
     -4.97147     -3.59062     -5.87405         0.009032      0.018963      0.014374
     -7.54813     -1.29945     -3.28243        -0.033464      0.011973     -0.013442
     -7.54813     -5.99794     -3.28243        -0.029187      0.014838     -0.009561
     -4.10768      1.14188     -3.33996         0.003548      0.014064     -0.015777
     -4.10768     -3.55661     -3.33996         0.000346      0.005681     -0.005820
     -6.90839     -1.27732     -5.81426        -0.012247     -0.005643      0.013187
     -6.90839     -5.97581     -5.81426        -0.013636     -0.006173      0.016494
     -2.02079     -1.97857     -3.75968         0.038396     -0.003084      0.019673
     -2.02079     -6.67706     -3.75968         0.034479     -0.004060      0.015211
     -9.66252      2.71992     -6.13614        -0.033851      0.002327     -0.017711
     -9.66252     -1.97857     -6.13614        -0.035198      0.002012     -0.019209
     -9.84956      0.86068     -8.30209        -0.031696      0.013786      0.012634
     -9.84956     -3.83781     -8.30209        -0.035600      0.012568      0.010838
     -1.83375     -3.83781     -1.59373         0.034645      0.020914     -0.012810
     -1.83375     -8.53630     -1.59373         0.071232      0.011272     -0.031809
     -9.10494      0.29800     -4.68887        -0.007093     -0.007793      0.030704
     -9.10494     -4.40049     -4.68887        -0.004580     -0.005314      0.027066
     -1.90289     -2.35334     -6.37005         0.030198      0.007476     -0.013907
     -1.90289     -7.05183     -6.37005         0.030555      0.006614     -0.022745
     -5.88456     -2.76901     -1.43608         0.032739      0.011626     -0.002441
     -5.88456     -7.46750     -1.43608         0.025753      0.025302     -0.001414
     -5.09149     -0.63319     -9.48360         0.030611     -0.000528      0.004070
     -5.09149     -5.33168     -9.48360         0.066421     -0.046879      0.012553
     -4.13518     -1.29945     -6.61340         0.032247      0.014730      0.009286
     -4.13518     -5.99794     -6.61340         0.040494      0.010702      0.013937
     -3.58284      0.97955     -8.16482         0.037134     -0.058956      0.025562
     -3.58284     -3.71894     -8.16482         0.001100     -0.033189      0.002270
     -8.10046      0.97955     -1.73101         0.000947     -0.035884      0.002725
     -8.10046     -3.71894     -1.73101         0.008554     -0.039301      0.000673
     -2.66597     -1.48210     -8.95780         0.013169      0.018367      0.022463
     -2.66597     -6.18059     -8.95780         0.123261      0.061213      0.061813
    -10.51473      3.29380     -9.12647        -0.027870     -0.021344      0.020212
    -10.51473     -1.40468     -9.12647        -0.017801     -0.026983      0.024831
     -1.16857     -1.40468     -0.76936         0.135359     -0.129975     -0.076365
     -1.16857     -6.10317     -0.76936         0.018670     -0.024696     -0.023965
     -7.75827     -0.66283     -8.64847        -0.006531     -0.012429     -0.001758
     -7.75827     -5.36131     -8.64847        -0.019768     -0.003075     -0.005717
     -3.92504     -0.66283     -1.24736         0.085988      0.026103      0.068669
     -3.92504     -5.36131     -1.24736         0.000325     -0.001619      0.001478
     -4.77492     -1.27732     -4.08157         0.010857     -0.009491     -0.017428
     -4.77492     -5.97581     -4.08157         0.008358     -0.004013     -0.010387
     -7.57563      1.14188     -6.55587        -0.005898      0.005725      0.011569
     -7.57563     -3.55661     -6.55587        -0.006161      0.009963      0.008039
     -5.79874      1.92947     -8.45975         0.055955      0.003270     -0.037579
     -5.79874     -2.76902     -8.45975        -0.035039      0.026494      0.000998
     -6.59182     -0.63319     -0.41223        -0.030937      0.001333     -0.003997
     -6.59182     -5.33168     -0.41223        -0.021701      0.005788     -0.003979
     -1.62431     -0.15457     -7.34746         0.016212     -0.036836      0.006510
     -1.62431     -4.85306     -7.34746         0.012808      0.018973      0.015922
    -10.05899     -0.15457     -2.54837         0.033659     -0.045826     -0.028160
    -10.05899     -4.85306     -2.54837         0.011921      0.007138      0.002454
     -5.73708     -0.11834     -2.45405         0.023631     -0.013327      0.046489
     -5.73708     -4.81683     -2.45405        -0.023384     -0.003831      0.006536
     -5.94623     -0.11834     -7.44177         0.015784      0.034389     -0.031824
     -5.94623     -4.81683     -7.44177         0.042044     -0.041047     -0.060451
     -8.18381      2.15132     -4.89883         0.030380     -0.004211     -0.011200
     -8.18381     -2.54717     -4.89883         0.023791     -0.003605     -0.002582
     -3.49950     -2.54717     -4.99700        -0.029278      0.001473      0.002441
     -3.49950     -7.24566     -4.99700        -0.032711     -0.002876      0.013152
     -4.18208      2.21418     -9.78375        -0.620864      0.136911      0.008147
     -4.20154     -2.47972     -9.78384         0.000875     -0.022028      0.007297
     -7.48176     -2.47972     -0.11199        -0.005999      0.016650     -0.001184
     -7.48176     -7.17821     -0.11199         0.024492     -0.001654      0.000745
 -----------------------------------------------------------------------------------
    total drift:                                0.002349      0.005147      0.001041
```

## Frequencies at the wave vectors that the supercell holds, in THz

(0.500, 0.000, 0.000): 1.25 1.47 1.55 1.61 2.03 2.41 2.48 2.52 2.65 2.87 2.93 3.09 3.18 3.21 3.24 3.32 3.40 3.62 3.73 3.81 3.85 3.89 4.01 4.26 4.38 4.50 4.53 4.67 4.77 5.04 5.10 5.17 5.29 5.36 5.65 5.70 5.80 5.90 6.03 6.16 6.30 6.36 6.42 6.45 6.55 6.61 6.75 6.97 7.05 7.10 7.19 7.37 7.47 7.71 7.84 7.93 8.03 8.06 8.17 8.38 8.47 8.68 8.92 9.01 9.13 9.34 9.40 9.41 9.53 9.63 9.74 9.99 10.22 10.24 10.28 10.44 10.56 10.79 11.00 11.17 11.77 11.96 12.06 12.17 12.23 12.63 12.71 12.73 12.90 12.97 13.29 13.56 13.79 13.89 14.32 14.40 14.58 14.66 15.15 15.18 16.07 16.39 16.86 17.35 18.40 18.48 18.58 18.62

Further known sources of error: the form of the fit or interpolation.
